# Thermal expansion and heat capacity: CuBPbBr7, polymorph S4

The nominal charges in CuBPbBr7 are Cu +2, B +3, Pb +2 and Br -1.

The phonons here are calculated in the learned interatomic potential that was used for the structure search.

## Polymorph S4

The structure (P1, 60 atoms) was taken from DFT and relaxed again in the learned potential, since phonons need a structure at rest in the forces that are used. Its volume went from 31.090 to 30.457 Å³ per atom, a change of −2.0%, and the furthest that an atom moved within the cell was 0.073 Å. The conventional cell is then a = 4.209, b = 18.496 and c = 24.190 Å, with α = 103.7°, β = 91.2° and γ = 92.3°.

The force constants come from moving each of the 60 atoms of the primitive cell by ±0.02 Å along three axes, in a supercell of 1560 atoms whose shortest repeat is 37.8 Å. On a mesh of 18×4×4 wave vectors, which avoids Γ, the frequencies reach 25.53 THz and average 4.71 THz. As interpolated, the lowest is imaginary, at 0.29i THz, and the 0.11% of the modes that are imaginary or under 0.1 THz are left out of every sum.

The softest interpolated modes were calculated again in supercells that hold their wave vectors, which are given in the conventional cell's reciprocal axes.

| q | Atoms in the supercell | Lowest mode as interpolated (THz) | Calculated directly (THz) |
| --- | --- | --- | --- |
| (0, 1/9, 1/3) | 540 | 0.32i | 0.09 |
| (0, 0, 1/2) | 120 | 0.31i | 0.08 |
| (0, 0, 1/3) | 180 | 0.31i | 0.06 |

The harmonic modes give the following.

| T (K) | Heat capacity at a fixed cell (J/(K mol of atoms)) | Vibrational entropy (J/(K mol of atoms)) |
| --- | --- | --- |
| 50 | 13.18 | 11.87 |
| 100 | 18.40 | 22.90 |
| 150 | 20.58 | 30.82 |
| 200 | 21.72 | 36.91 |
| 250 | 22.45 | 41.84 |
| 300 | 22.96 | 45.99 |
| 350 | 23.34 | 49.55 |
| 400 | 23.62 | 52.69 |
| 450 | 23.84 | 55.49 |
| 500 | 24.01 | 58.01 |
| 600 | 24.25 | 62.41 |
| 700 | 24.41 | 66.16 |
| 800 | 24.52 | 69.43 |
| 900 | 24.60 | 72.32 |
| 1000 | 24.66 | 74.91 |

As a test, six supercells were drawn from the harmonic phonons' own distribution of displacements, with zero-point motion. This is the rms force that the harmonic constants miss in them, as a share of the whole, at the first of 100, 300 and 600 K where it passes 40%. The test's supercell is smaller than the phonons', and has harmonic constants of its own. A large share need not shift an element's mean frequency much.

| T (K) | All atoms of S4 | B | Cu | Br | Pb |
| --- | --- | --- | --- | --- | --- |
| 300 | 61% | 30% | 82% | 64% | 36% |

Polymorph S4's thermal expansion couldn't be calculated. To first order, warming to 300 K would strain it by 1.2% in the mean and 6.9% along one direction, and that theory is used only up to 1.7% and 3%. On the 18×4×4 mesh that gives the expansion, which can miss softer modes between its points, its lowest interpolated branch reaches 0.29i THz, and so soft a branch can make the strains from warming far too large. With the force constants interpolated between the supercell's own wave vectors, S4 has imaginary modes down to 0.32i THz, which are left out of any sum that meets them. At q = (0, 1/9, 1/3) in the conventional cell's reciprocal axes, interpolation gives 0.32i THz, and a supercell that holds that wave vector gives 0.09 THz. So that mode is an artefact of the interpolation. False softness tends to overstate the atoms' thermal motion, and makes other values that hang on the lowest modes less sure. The potential has no spins, so magnetic order, its heat capacity and its coupling to the lattice are left out. In S4 61% of the rms force at 300 K isn't harmonic, so its values at that temperature and above are rough. No separate long-range electric term is added to the phonons, so the splitting of longitudinal from transverse optical modes is missing at Γ and rough near it. Values above room temperature assume that the phase survives.




Further known sources of error: a numerical error that none of the above covers.